# A search for the voltage window for F1-1: CoRe6Au

Its self-consistent runs, the preliminary ones and those for corrections included. Energies and band edges depend on the cutoff and k-points, and different programs and functionals share no zero
| Program | Functional | Cutoff (eV) | Cell | Å³/atom | k-points | Energy (eV) | Pressure (GPa) | Largest force (eV/Å) |
| --- | --- | --- | --- | --- | --- | --- | --- | --- |
| VASP | r2scan+rvv10 (spin) | 500 | Co2Re6 | 13.645 | 12 | −350.87484 |  | 0.1345 |
| VASP | r2scan+rvv10 (spin) | 600 | Co2Re6 | 13.424 | 12 | −351.04934 | −0.099 | 0.0003 |
| VASP | r2scan+rvv10 | 500 | Co2Re6 | 13.424 | 35 | −350.93971 |  | 0.0407 |
| VASP | r2scan+rvv10 (spin) | 500 | Co2Re6 | 13.424 | 35 | −350.93971 |  | 0.0325 |
| VASP | r2scan+rvv10 (spin) | 500 | Co2Re6 | 13.424 | 35 | −350.93977 |  | 0.0294 |
| VASP | r2scan+rvv10 (spin) | 500 | Co2Re6 | 13.424 | 35 | −350.93970 |  | 0.0362 |
| VASP | r2scan+rvv10 (spin) | 500 | Co4Re12 | 13.424 | 46 | −701.87862 |  | 0.0332 |
| VASP | r2scan+rvv10 (spin) | 600 | Co2Re6 | 13.424 | 50 | −351.08145 | −0.298 | 0.0202 |
| VASP | r2scan+rvv10 (spin) | 600 | Co2Re6 | 13.424 | 50 | −351.08145 | −0.238 | 0.0220 |
| VASP | r2scan+rvv10 (spin) | 500 | Li1Au3 | 16.419 | 10 | −153.62244 |  | 0.0000 |
| VASP | r2scan+rvv10 | 600 | Li1Au3 | 16.075 | 10 | −153.71787 | 0.143 | 0.0000 |
| VASP | r2scan+rvv10 (spin) | 500 | Li1Au3 | 16.075 | 28 | −153.70288 |  | 0.0000 |
| VASP | r2scan+rvv10 | 500 | Li1Au3 | 16.075 | 28 | −153.70288 |  | 0.0000 |
| VASP | r2scan+rvv10 | 600 | Li1Au3 | 16.075 | 84 | −153.73440 | −0.237 | 0.0000 |
| VASP | r2scan+rvv10 (spin) | 500 | Au5Li3 | 15.697 | 14 | −262.85456 |  | 0.0212 |
| VASP | r2scan+rvv10 | 600 | Au5Li3 | 15.516 | 18 | −262.75117 | 0.014 | 0.0024 |
| VASP | r2scan+rvv10 | 600 | Au5Li3 | 15.508 | 19 | −262.69718 | −0.022 | 0.0124 |
| VASP | r2scan+rvv10 | 600 | Au5Li3 | 15.522 | 18 | −262.75120 | −0.013 | 0.0070 |
| VASP | r2scan+rvv10 | 600 | Au5Li3 | 15.509 | 19 | −262.69741 | −0.023 | 0.0102 |
| VASP | r2scan+rvv10 | 600 | Au5Li3 | 15.526 | 18 | −262.75123 | −0.057 | 0.0019 |
| VASP | r2scan+rvv10 | 600 | Au5Li3 | 15.418 | 72 | −262.78489 | 0.013 | 0.0065 |
| VASP | r2scan+rvv10 (spin) | 500 | Au5Li3 | 15.418 | 45 | −262.72931 |  | 0.0218 |
| VASP | r2scan+rvv10 | 500 | Au5Li3 | 15.418 | 45 | −262.72931 |  | 0.0138 |
| VASP | r2scan+rvv10 | 600 | Au5Li3 | 15.418 | 75 | −262.78738 | 0.036 | 0.0304 |
| VASP | r2scan+rvv10 (spin) | 500 | Li3Au7 | 16.281 | 13 | −361.79161 |  | 0.0592 |
| VASP | r2scan+rvv10 | 600 | Li3Au7 | 15.948 | 21 | −361.93317 | −0.033 | 0.0025 |
| VASP | r2scan+rvv10 (spin) | 500 | Li3Au7 | 15.948 | 50 | −361.89365 |  | 0.0484 |
| VASP | r2scan+rvv10 | 500 | Li3Au7 | 15.948 | 50 | −361.89364 |  | 0.0509 |
| VASP | r2scan+rvv10 | 600 | Li3Au7 | 15.948 | 94 | −361.93126 | −0.114 | 0.0542 |
| VASP | r2scan+rvv10 (spin) | 500 | Li1Au1 | 15.199 | 14 | −54.50392 |  | 0.0000 |
| VASP | r2scan+rvv10 | 600 | Li1Au1 | 14.588 | 35 | −54.48693 | 0.071 | 0.0000 |
| VASP | r2scan+rvv10 (spin) | 500 | Li1Au1 | 14.588 | 60 | −54.48922 |  | 0.0000 |
| VASP | r2scan+rvv10 | 500 | Li1Au1 | 14.588 | 60 | −54.48922 |  | 0.0000 |
| VASP | r2scan+rvv10 | 600 | Li1Au1 | 14.588 | 140 | −54.50155 | −0.257 | 0.0000 |
